# Powder patterns and thermal motion: SrMnAg2I8, polymorph F1

DFT here is VASP in r²SCAN+rVV10.

The nominal charges in SrMnAg2I8 are Sr +2, Mn +4, Ag +1 and I -1.

Conventional cell of polymorph F1 at 300 K, from DFT's static cell and the learned potential's expansion by zero-point and thermal motion together
Polymorph F1's values are those of ordering F1-1 (P2_1, 24 atoms) alone. It stands for 100% of the weight at 300 K, which is its own and that of any other orderings that weren't calculated and are assigned to it. It is periodic, so disorder among the sites isn't included.
| Space group | a (Å) | b | c | α (°) | β | γ |
| --- | --- | --- | --- | --- | --- | --- |
| P2_1 | 11.190 | 4.470 | 17.947 | 90.0 | 99.0 | 90.0 |

Its highest X-ray peaks from 2θ = 3.1° to 70°, simulated for a wavelength of 1.5406 Å and lines 0.12° wide, each given by the reflection that adds the most at its top, and how far the learned potential's own cell would shift that
| h k l | d (Å) | 2θ (°) | Peak's height (highest = 100) | Shift in 2θ (°) |
| --- | --- | --- | --- | --- |
| 3 0 1 | 3.499 | 25.44 | 60 | 0.01 |
| 2 1 −2 | 3.350 | 26.59 | 95 | 0.22 |
| 1 1 3 | 3.302 | 26.98 | 100 | 0.21 |
| 2 0 −5 | 3.222 | 27.66 | 53 | −0.13 |
| 1 1 −4 | 3.119 | 28.59 | 60 | 0.15 |
| 0 2 0 | 2.235 | 40.33 | 35 | 0.68 |

Mean square displacements in F1 at 300 K, in the learned potential (Å²)
| Mn | Sr | Ag | I |
| --- | --- | --- | --- |
| 0.0245 | 0.0240 | 0.0431 | 0.0279 |

Limits and warnings
Texture, absorption, anomalous scattering and diffuse scattering are left out.
Each ordering is periodic, so lines that come only from its order would be weaker, broader or absent in a disordered sample.
The neutron pattern is the nuclei's alone, with no magnetic lines.
In F1 40% of the rms force at 300 K isn't harmonic, so its values at that temperature and above are rough.
No separate long-range electric term is added to the phonons, so the splitting of longitudinal from transverse optical modes is missing at Γ and rough near it.
Fluorescence from Mn would raise the background at this wavelength (copper Kα₁).
